# Phonons of Ta2In3F19 in DFT: ZrTa2In3F23

Calculated with VASP (r²SCAN+rVV10) and phonopy.

## The displacements

| Run | Atom | Displacement (Å) | Energy above the undisplaced cell (meV) | Restoring force over displacement (eV/Å²) | Electronic steps |
| --- | --- | --- | --- | --- | --- |
| 1 | F 1 | −0.0100 0.0173 0.0000 | 7.08 | 30.249 | 14 |
| 2 | F 1 | 0.0200 0.0000 0.0000 | 2.61 | 8.608 | 21 |
| 3 | F 1 | −0.0066 0.0038 −0.0185 | 3.51 | 12.111 | 12 |
| 4 | F 5 | −0.0100 0.0173 0.0000 | 2.11 | 5.907 | 13 |
| 5 | F 5 | 0.0200 0.0000 0.0000 | 2.96 | 10.266 | 11 |
| 6 | F 5 | −0.0066 0.0038 −0.0185 | 3.45 | 11.422 | 14 |
| 7 | F 17 | −0.0100 0.0173 0.0000 | 2.00 | 5.013 | 14 |
| 8 | F 17 | 0.0200 0.0000 0.0000 | 2.96 | 9.763 | 15 |
| 9 | F 17 | −0.0066 0.0038 −0.0185 | 3.10 | 10.392 | 14 |
| 10 | F 53 | −0.0066 0.0038 −0.0185 | 4.44 | 16.988 | 13 |
| 11 | In 77 | −0.0066 0.0038 −0.0185 | 5.12 | 21.092 | 15 |
| 12 | In 81 | −0.0066 0.0038 −0.0185 | 5.83 | 23.993 | 11 |
| 13 | Ta 89 | −0.0066 0.0038 −0.0185 | 8.84 | 38.255 | 12 |
| 14 | F 1 | 0.0100 −0.0173 0.0000 | 6.51 | 27.392 | 14 |
| 15 | F 1 | −0.0200 0.0000 0.0000 | 2.89 | 8.649 | 16 |
| 16 | F 1 | 0.0066 −0.0038 0.0185 | 3.33 | 11.751 | 14 |
| 17 | F 5 | 0.0100 −0.0173 0.0000 | 2.30 | 5.875 | 13 |
| 18 | F 5 | −0.0200 0.0000 0.0000 | 3.13 | 9.975 | 14 |
| 19 | F 5 | 0.0066 −0.0038 0.0185 | 3.15 | 11.252 | 13 |
| 20 | F 17 | 0.0100 −0.0173 0.0000 | 2.01 | 4.857 | 13 |
| 21 | F 17 | −0.0200 0.0000 0.0000 | 2.88 | 9.376 | 16 |
| 22 | F 17 | 0.0066 −0.0038 0.0185 | 3.20 | 10.878 | 14 |
| 23 | In 77 | 0.0066 −0.0038 0.0185 | 5.25 | 20.738 | 13 |
| 24 | Ta 89 | 0.0066 −0.0038 0.0185 | 8.40 | 38.165 | 17 |
| 25 | F 53 | 0.0066 −0.0038 0.0185 | 4.43 | 16.977 | 14 |
| 26 | In 81 | 0.0066 −0.0038 0.0185 | 5.83 | 23.968 | 14 |

## The run that the report quotes

```
DAV:   6    -0.118876501738E+04    0.51578E-03   -0.12573E-02  1928   0.809E-01    0.531E-01
DAV:   7    -0.118876495921E+04    0.58166E-04   -0.28785E-03  1768   0.488E-01    0.216E-01
DAV:   8    -0.118876491517E+04    0.44044E-04   -0.86898E-04  1904   0.227E-01    0.126E-01
DAV:   9    -0.118876489398E+04    0.21188E-04   -0.46608E-04  1928   0.149E-01    0.657E-02
DAV:  10    -0.118876487907E+04    0.14908E-04   -0.13200E-04  1688   0.102E-01    0.415E-02
DAV:  11    -0.118876489180E+04   -0.12733E-04   -0.88806E-05  1704   0.859E-02    0.279E-02
DAV:  12    -0.118876489193E+04   -0.12777E-06   -0.48855E-06   800   0.237E-02
   1 F= -.11887649E+04 E0= -.11887649E+04  d E =-.187357E-14
```

```
  FREE ENERGIE OF THE ION-ELECTRON SYSTEM (eV)
  ---------------------------------------------------
  free  energy   TOTEN  =     -1188.76489193 eV

  energy  without entropy=    -1188.76489193  energy(sigma->0) =    -1188.76489193
 POSITION                                       TOTAL-FORCE (eV/Angst)
 -----------------------------------------------------------------------------------
     -1.65929      8.67844     -8.74717        -0.127328      0.227182     -0.108994
     -6.73065      8.67844     -8.74717         0.009562     -0.002756     -0.004413
      0.87638      4.28652     -8.74717         0.011862     -0.009805     -0.007499
     -4.19497      4.28652     -8.74717         0.007455      0.002751     -0.005323
      3.31907      2.68929     -3.61875         0.015771      0.019045      0.027062
     -1.75228      2.68929     -3.61875         0.006295      0.010015      0.014454
      0.78340      7.08121     -3.61875         0.008820      0.010480      0.015846
     -4.28796      7.08121     -3.61875         0.005566      0.007789      0.015103
      4.33299      1.43826     -5.54146         0.016922      0.005409      0.015861
     -0.73837      1.43826     -5.54146        -0.002018      0.005083      0.001634
      1.79731      5.83018     -5.54146         0.003452      0.006839      0.000512
     -3.27404      5.83018     -5.54146         0.002236      0.003587      0.000842
      3.20513      8.95672     -3.61875         0.004269     -0.012057      0.015362
     -1.86622      8.95672     -3.61875         0.007581     -0.023238      0.026796
      5.74081      4.56480     -3.61875         0.005177     -0.009958      0.014328
      0.66946      4.56480     -3.61875         0.003402     -0.008878      0.015285
     -1.64298      8.71386    -13.04321        -0.002708      0.005339      0.007379
     -6.71433      8.71386    -13.04321         0.003461      0.001617      0.003075
      0.89270      4.32194    -13.04321         0.006519     -0.003168      0.010208
     -4.17866      4.32194    -13.04321        -0.002956     -0.000997     -0.000394
     -1.08282     10.18203    -10.66988         0.040665      0.012994     -0.090149
     -6.15418     10.18203    -10.66988         0.030270     -0.004081     -0.024112
      1.45286      5.79011    -10.66988         0.022610     -0.012444     -0.022073
     -3.61850      5.79011    -10.66988         0.012870      0.000272     -0.015722
      1.65358      8.70774     -1.24543        -0.002155      0.002038      0.009630
     -3.41778      8.70774     -1.24543        -0.003264      0.001811      0.008971
      4.18925      4.31582     -1.24543        -0.002678      0.003577      0.008768
     -0.88210      4.31582     -1.24543        -0.002075      0.002447      0.007804
      0.73837     10.27354     -8.74717         0.016754     -0.004394     -0.011003
     -4.33299     10.27354     -8.74717        -0.064467      0.001406     -0.025588
      3.27405      5.88161     -8.74717        -0.003269     -0.003381     -0.005546
     -1.79731      5.88161     -8.74717         0.002379     -0.009975     -0.005758
      1.75228      9.02251    -10.66988        -0.009403     -0.011098     -0.018525
     -3.31907      9.02251    -10.66988        -0.034856     -0.051625     -0.100610
      4.28796      4.63058    -10.66988        -0.019451     -0.017601     -0.026174
     -0.78339      4.63058    -10.66988        -0.003935     -0.013996     -0.016404
      4.31047      1.47009     -1.24543         0.001084     -0.005341      0.009662
     -0.76089      1.47009     -1.24543        -0.001528     -0.005534      0.009268
      1.77479      5.86201     -1.24543        -0.000429     -0.003066      0.008319
     -3.29656      5.86201     -1.24543        -0.000146     -0.004027      0.007203
      1.86622      2.75507    -10.66988        -0.060834      0.055228     -0.108156
     -3.20513      2.75507    -10.66988        -0.003774      0.011330     -0.016182
     -0.66945      7.14699    -10.66988        -0.002810      0.012306     -0.022209
     -5.74081      7.14699    -10.66988        -0.002454      0.020053     -0.020727
      1.61475      8.70416     -5.54146         0.004208     -0.005017      0.001179
     -3.45661      8.70416     -5.54146        -0.006818     -0.018888      0.014998
      4.15042      4.31224     -5.54146         0.005261      0.001496      0.002674
     -0.92093      4.31224     -5.54146         0.000371     -0.004943      0.000169
      6.15418      1.52976     -3.61875        -0.010482      0.001243      0.014901
      1.08282      1.52976     -3.61875        -0.025644      0.004982      0.026397
      3.61850      5.92168     -3.61875        -0.014396      0.002513      0.015301
     -1.45285      5.92168     -3.61875        -0.013106      0.000330      0.014468
      2.53568      1.46397     -7.14432        -0.011836      0.006744     -0.054523
     -2.53568      1.46397     -7.14432         0.001459      0.000027     -0.010144
      0.00000      5.85590     -7.14432         0.001084     -0.002133     -0.011832
     -5.07135      5.85590     -7.14432         0.000000      0.000701     -0.011364
      6.73065      3.03335     -5.54146        -0.005424      0.001361      0.000771
      1.65929      3.03335     -5.54146        -0.017128      0.017248      0.014277
      4.19497      7.42527     -5.54146        -0.009065      0.000752      0.000429
     -0.87638      7.42527     -5.54146        -0.002542     -0.007134      0.003568
      0.76089     10.24170    -13.04321        -0.003012     -0.000194      0.003148
     -4.31047     10.24170    -13.04321         0.006783     -0.002931      0.014064
      3.29656      5.84978    -13.04321        -0.000290     -0.003516      0.003471
     -1.77479      5.84978    -13.04321         0.000026      0.002153      0.000002
      3.45661      3.00763     -8.74717        -0.074071     -0.076749     -0.069841
     -1.61474      3.00763     -8.74717         0.000825      0.006985     -0.003943
      0.92093      7.39955     -8.74717        -0.000281     -0.002434     -0.006138
     -4.15042      7.39955     -8.74717        -0.007326      0.001603     -0.009456
      6.71433      2.99793     -1.24543         0.003723      0.001249      0.007613
      1.64298      2.99793     -1.24543         0.003527      0.002974      0.009151
      4.17866      7.38985     -1.24543         0.002528      0.001910      0.008470
     -0.89270      7.38985     -1.24543         0.005882      0.001633      0.009796
      3.41778      3.00405    -13.04321        -0.012175     -0.000810      0.014817
     -1.65358      3.00405    -13.04321         0.002798     -0.002175     -0.000265
      0.88210      7.39597    -13.04321        -0.001225     -0.000245      0.000515
     -4.18925      7.39597    -13.04321        -0.002417      0.005396      0.007396
      0.00000      8.78384    -11.78521         0.024216     -0.021937     -0.005256
     -5.07135      8.78384    -11.78521        -0.052074     -0.024630     -0.031750
      2.53568      4.39192    -11.78521         0.021590      0.067166     -0.036447
     -2.53568      4.39192    -11.78521        -0.002391      0.000762      0.000694
      5.07135      0.00000      0.00000        -0.010621      0.004902     -0.026732
      0.00000      0.00000      0.00000         0.010307      0.002409     -0.021611
      2.53568      4.39192      0.00000         0.002508     -0.008181     -0.021567
     -2.53568      4.39192      0.00000        -0.002037      0.001430     -0.016169
      5.07136      2.92795     -2.50343        -0.007265     -0.002431     -0.019238
      0.00000      2.92795     -2.50343         0.006176     -0.004157     -0.018779
      2.53568      7.31987     -2.50343         0.000031     -0.000555     -0.015494
     -2.53568      7.31987     -2.50343         0.000042      0.007627     -0.019479
     -2.54224     10.25161     -9.22112         0.341862     -0.193642      0.675085
     -7.60703     10.24782     -9.20261        -0.033215      0.000384      0.053792
      0.00000      5.85590     -9.20261        -0.020999      0.031471      0.052619
     -5.07135      5.85590     -9.20261         0.007399     -0.005132      0.055540
      7.60703      1.46397     -5.08603        -0.002842      0.000019     -0.015968
      2.53568      1.46397     -5.08603         0.005508     -0.003323     -0.164584
      5.07136      5.85590     -5.08603         0.001076     -0.002155     -0.015791
      0.00000      5.85590     -5.08603        -0.002953      0.004666     -0.016742
 -----------------------------------------------------------------------------------
    total drift:                               -0.000243      0.000526     -0.001443
```

## Frequencies at the wave vectors that the supercell holds, in THz

(0.000, 0.500, 0.500): 1.18 1.32 1.61 1.88 1.95 2.13 2.22 2.36 2.44 2.75 3.23 3.42 3.55 3.66 3.73 3.99 4.17 4.24 4.44 4.46 4.63 4.66 4.80 5.07 5.11 5.26 5.75 5.89 6.12 6.30 6.73 7.07 7.47 7.58 7.62 7.69 7.92 8.35 8.44 8.65 8.88 8.93 9.14 9.46 9.55 9.80 9.95 10.12 10.50 10.80 10.96 11.36 11.49 12.73 13.32 14.18 14.24 14.33 14.75 15.12 15.23 15.29 15.72 16.84 17.51 17.52 20.29 20.33 20.92 21.36 21.39 21.88

Further known sources of error: the electrons' incomplete convergence; the phonons' missing dipole–dipole term.
